# A search for the first reaction for F1-1: Lu6GeAu

Its self-consistent runs, the preliminary ones and those for corrections included. Energies and band edges depend on the cutoff and k-points, and different programs and functionals share no zero
| Program | Functional | Cutoff (eV) | Cell | Å³/atom | k-points | Energy (eV) | Pressure (GPa) | Largest force (eV/Å) |
| --- | --- | --- | --- | --- | --- | --- | --- | --- |
| VASP | r2scan+rvv10 (spin) | 500 | Lu8Au4 | 23.827 | 10 | −504.61817 |  | 0.2517 |
| VASP | r2scan+rvv10 | 600 | Lu8Au4 | 24.023 | 12 | −504.72582 | −0.119 | 0.0033 |
| VASP | r2scan+rvv10 (spin) | 500 | Lu8Au4 | 24.023 | 24 | −504.65566 |  | 0.0167 |
| VASP | r2scan+rvv10 | 500 | Lu8Au4 | 24.023 | 24 | −504.65564 |  | 0.0161 |
| VASP | r2scan+rvv10 | 600 | Lu8Au4 | 24.023 | 39 | −504.70073 | −0.160 | 0.0161 |
| VASP | r2scan+rvv10 (spin) | 500 | Lu10Ge6 | 22.751 | 6 | −468.22270 |  | 0.0757 |
| VASP | r2scan+rvv10 (spin) | 600 | Lu10Ge6 | 22.595 | 9 | −468.26580 | 0.117 | 0.0100 |
| VASP | r2scan+rvv10 (spin) | 600 | Lu10Ge6 | 22.593 | 9 | −468.26577 | 0.120 | 0.0106 |
| VASP | r2scan+rvv10 (spin) | 500 | Lu10Ge6 | 22.595 | 12 | −468.20030 |  | 0.0264 |
| VASP | r2scan+rvv10 | 500 | Lu10Ge6 | 22.595 | 12 | −468.20021 |  | 0.0359 |
| VASP | r2scan+rvv10 | 600 | Lu10Ge6 | 22.595 | 20 | −468.22580 | 0.204 | 0.0277 |
| VASP | r2scan+rvv10 (spin) | 500 | Lu1N1 | 13.079 | 16 | −50.53973 |  | 0.0000 |
| VASP | r2scan+rvv10 | 600 | Lu1N1 | 13.310 | 16 | −50.54810 | 0.037 | 0.0000 |
| VASP | r2scan+rvv10 | 600 | Lu1N1 | 13.310 | 72 | −50.55777 | −0.234 | 0.0000 |
| VASP | r2scan+rvv10 | 600 | Lu1N1 | 13.310 | 35 | −50.55681 | −0.181 | 0.0000 |
